# More states and competing phases in DFT: La2GaCu10Si5Sb6

DFT here is VASP in r²SCAN+rVV10.

CuSb, as DFT relaxed it:
P63/mmc; a 4.151, b 4.151, c 5.115, α 90.0, β 90.0, γ 120.0
Cu 2a 0.000 0.000 0.000
Sb 2c 0.667 0.333 0.750
Cu has 8 neighbours at 2.56–2.72 Å; Sb has 6 neighbours at 2.72 Å.

The relaxation of CuSb on the coarser k-mesh, printed by the script:
step  energy/eV  volume/Å³  force/(eV/Å)  pressure/GPa  cycles
   1  -71.55463     77.036             0        -0.818      11
   2  -71.55744      76.28             0         0.078      12
   3  -71.55762     76.334             0         0.051      11

VASP's OSZICAR for CuSb, on the final 9×9×7 k-mesh:
       N       E                     dE             d eps       ncg     rms          rms(c)
DAV:   1    -0.717639468386E+02   -0.71764E+02   -0.15997E+00  7096   0.187E+01    0.470E+00
DAV:   2    -0.717540697360E+02    0.98771E-02   -0.14997E+00  6856   0.233E+01    0.384E+00
DAV:   3    -0.716211429185E+02    0.13293E+00   -0.37431E-01  6512   0.125E+01    0.437E-01
DAV:   4    -0.716244374432E+02   -0.32945E-02   -0.16123E-02  6384   0.123E+00    0.236E-01
DAV:   5    -0.716253710277E+02   -0.93358E-03   -0.21965E-03  7000   0.556E-01    0.653E-02
DAV:   6    -0.716253604312E+02    0.10596E-04   -0.39465E-04  5608   0.299E-01    0.282E-02
DAV:   7    -0.716253579631E+02    0.24682E-05   -0.26607E-05  5296   0.516E-02    0.481E-03
DAV:   8    -0.716253587340E+02   -0.77089E-06   -0.39848E-06  3440   0.284E-02
   1 F= -.71625359E+02 E0= -.71619854E+02  d E =-.110092E-01

LaCu9Si4, as DFT relaxed it:
I4/mcm; a 8.041, b 8.041, c 11.488, α 90.0, β 90.0, γ 90.0
La 4a 0.500 0.500 0.250
Cu 16k 0.203 0.936 0.500
Cu 16l 0.877 0.623 0.318
Cu 4d 0.500 0.000 0.500
Si 16l 0.325 0.175 0.383
La has 24 neighbours at 3.28–3.34 Å; Si has 11 neighbours at 2.39–3.34 Å; Cu has 12 neighbours at 2.39–3.34 Å.

The relaxation of LaCu9Si4 on the coarser k-mesh, printed by the script:
step   energy/eV  volume/Å³  force/(eV/Å)  pressure/GPa  cycles
   1  -326.80973    375.096        0.0611         -1.57      14
   2  -326.83607    371.009        0.0055         0.166      16
   3  -326.83573    371.396        0.0005        -0.175      27

VASP's OSZICAR for LaCu9Si4, on the final 5×5×6 k-mesh:
       N       E                     dE             d eps       ncg     rms          rms(c)
DAV:   1    -0.328384867847E+03   -0.32838E+03   -0.14133E+01 28664   0.310E+01    0.154E+01
DAV:   2    -0.327231417967E+03    0.11534E+01   -0.15598E+01 23944   0.472E+01    0.100E+01
DAV:   3    -0.326863060311E+03    0.36836E+00   -0.42084E+00 24408   0.315E+01    0.408E+00
DAV:   4    -0.326831513047E+03    0.31547E-01   -0.61097E-01 25192   0.106E+01    0.249E+00
DAV:   5    -0.326855642189E+03   -0.24129E-01   -0.27376E-01 27464   0.436E+00    0.218E+00
DAV:   6    -0.326849500488E+03    0.61417E-02   -0.14099E-01 22256   0.565E+00    0.103E+00
DAV:   7    -0.326851958632E+03   -0.24581E-02   -0.39930E-02 29856   0.165E+00    0.700E-01
DAV:   8    -0.326852070337E+03   -0.11170E-03   -0.14096E-02 24752   0.163E+00    0.352E-01
DAV:   9    -0.326851947244E+03    0.12309E-03   -0.52378E-03 26264   0.792E-01    0.207E-01
DAV:  10    -0.326851993085E+03   -0.45841E-04   -0.11815E-03 28568   0.301E-01    0.115E-01
DAV:  11    -0.326852001151E+03   -0.80665E-05   -0.25179E-04 28112   0.160E-01    0.663E-02
DAV:  12    -0.326852005073E+03   -0.39213E-05   -0.92172E-05 23400   0.105E-01    0.197E-02
DAV:  13    -0.326852004808E+03    0.26512E-06   -0.16954E-05 12904   0.635E-02
   1 F= -.32685200E+03 E0= -.32683644E+03  d E =-.311228E-01

La4Cu5Sb8, as DFT relaxed it:
P4mm; a 4.405, b 4.405, c 20.914, α 90.0, β 90.0, γ 90.0
La 1b 0.500 0.500 0.378
La 1b 0.500 0.500 0.869
La 1a 0.000 0.000 0.125
La 1a 0.000 0.000 0.626
Cu 2c 0.500 0.000 0.252
Cu 2c 0.500 0.000 0.748
Cu 1b 0.500 0.500 0.066
Sb 2c 0.500 0.000 0.995
Sb 2c 0.500 0.000 0.501
Sb 1b 0.500 0.500 0.185
Sb 1b 0.500 0.500 0.677
Sb 1a 0.000 0.000 0.324
Sb 1a 0.000 0.000 0.821
La has 16 or 20 neighbours at 3.27–4.41 Å; Cu has 8 or 9 neighbours at 2.49–3.46 Å; Sb has 8 to 10 neighbours at 2.49–3.49 Å.

The relaxation of La4Cu5Sb8 on the coarser k-mesh, printed by the script:
step   energy/eV  volume/Å³  force/(eV/Å)  pressure/GPa  cycles
   1  -385.32225    408.972        0.1466        -0.564       5
   2  -385.32225    408.972        0.1468        -0.605      18
   3  -385.31422    400.845        0.1484         0.928      17
   4  -385.33192    405.797        0.0404         1.045      37
   5  -385.32885    408.021        0.0406        -0.333      51
   6  -385.33122    407.139        0.0119        -0.085      37
   7  -385.30433    407.139         0.189        -0.456      29
   8  -385.27782    399.049        0.2008         1.353      17
   9  -385.33004    405.427        0.0613          0.52      20
  10  -385.32996    407.345        0.0284        -0.118      27
  11  -385.33066    407.141        0.0094        -0.272      31
  12  -385.33002    405.915        0.0662         0.291      52
  13  -385.33112    406.775        0.0127        -0.163      33
  14  -385.33133    406.364        0.0177         0.952      25
  15  -385.33107    406.734        0.0057         0.028      28
  16  -385.33101     406.75        0.0118         0.089      26
  17  -385.33062    406.853        0.0187        -0.112      29
  18  -385.33093    406.795        0.0073        -0.274      40
  19  -385.30934    406.364        0.1331        -0.461      94
  20  -385.27394     398.29         0.128         1.553      17
  21  -385.33071    404.855        0.0341         0.377      19
  22  -385.33154    406.711        0.0261        -0.378      35
  23  -385.33199    406.343         0.006        -0.111      51
  24  -385.33152    406.535        0.0055        -0.039      27
  25  -385.29701    412.295        0.1273        -1.063      18
  26  -385.33092    407.236        0.0139        -0.412      26
  27  -385.33124    406.849        0.0247         0.282      24
  28  -385.26717    415.547        0.2387        -1.462      19
  29  -385.32584    409.007        0.0658        -0.045      30
  30   -385.3224    409.739        0.0218        -0.607      43
  31  -385.32532    409.105        0.0188        -0.615      36
  32  -385.32605    408.693        0.0296        -0.314      27
  33  -385.32644    408.705        0.0147        -0.539      29
  34  -385.32861    408.294        0.0352        -0.645      33
  35  -385.32857    408.273        0.0276        -0.576      25
  36  -385.32901    407.934        0.0229        -0.397      35
  37  -385.33002    407.688        0.0123         0.466      31
  38  -385.32951    407.883        0.0162        -0.338      26
  39  -385.32962    407.837        0.0085        -0.472      37
  40  -385.32917    407.272        0.1023        -0.541      27
  41  -385.33004     407.59        0.0354         -0.28      31
  42  -385.32996    407.656         0.029        -0.342      27
  43  -385.32993    407.716        0.0043        -0.275      25
  44  -385.30358    407.716        0.1746        -0.353      17
  45  -385.28235    399.615        0.1896         1.201      17
  46  -385.33018    405.842        0.0446         0.346      19
  47  -385.33041    407.229        0.0113        -0.198      58
  48  -385.33112    406.601        0.0099        -0.174      35
  49  -385.32707     403.42        0.0329         0.687      19
  50  -385.33138    405.834         0.005         0.003      40

VASP's OSZICAR for La4Cu5Sb8, on the final 8×8×2 k-mesh:
       N       E                     dE             d eps       ncg     rms          rms(c)
DAV:   1    -0.385341524796E+03   -0.38534E+03   -0.34385E-04 14355   0.159E-01    0.159E-02
DAV:   2    -0.385341536488E+03   -0.11692E-04   -0.17342E-04 10485   0.109E-01    0.165E-02
DAV:   3    -0.385341522456E+03    0.14031E-04   -0.63891E-05  8355   0.844E-02    0.104E-02
DAV:   4    -0.385341523261E+03   -0.80469E-06   -0.98836E-06  7350   0.385E-02    0.726E-03
DAV:   5    -0.385341523128E+03    0.13307E-06   -0.49113E-06  6825   0.367E-02
   1 F= -.38534152E+03 E0= -.38533137E+03  d E =-.202981E-01
